# Phonons of I in DFT: Be3V3Cu2IO12

Calculated with VASP (r²SCAN+rVV10) and phonopy.

## The displacements

| Run | Atom | Displacement (Å) | Energy above the undisplaced cell (meV) | Restoring force over displacement (eV/Å²) | Electronic steps |
| --- | --- | --- | --- | --- | --- |
| 1 | I 1 | 0.0121 0.0000 0.0160 | 0.77 | 3.966 | 8 |
| 2 | I 1 | 0.0059 −0.0110 −0.0156 | 1.28 | 6.253 | 8 |
| 3 | I 1 | 0.0059 0.0110 −0.0156 | 0.58 | 2.867 | 8 |
| 4 | I 1 | −0.0121 0.0000 −0.0160 | 0.84 | 4.060 | 8 |
| 5 | I 1 | −0.0059 0.0110 0.0156 | 1.14 | 5.837 | 8 |
| 6 | I 1 | −0.0059 −0.0110 0.0156 | 0.57 | 2.888 | 8 |

## The run that the report quotes

```
DAV:   2    -0.876382765741E+03    0.44407E-02   -0.23777E-01  2800   0.111E+00    0.521E+00
DAV:   3    -0.876373624663E+03    0.91411E-02   -0.39160E-02  2880   0.441E-01    0.670E-01
DAV:   4    -0.876374061743E+03   -0.43708E-03   -0.32085E-03  2816   0.127E-01    0.155E-01
DAV:   5    -0.876374086809E+03   -0.25066E-04   -0.17681E-04  3128   0.304E-02    0.139E-01
DAV:   6    -0.876374170672E+03   -0.83863E-04   -0.94128E-05  2920   0.262E-02    0.353E-02
DAV:   7    -0.876374193921E+03   -0.23248E-04   -0.16698E-05  2888   0.979E-03    0.148E-02
DAV:   8    -0.876374193632E+03    0.28862E-06   -0.70360E-07  1552   0.218E-03
   1 F= -.87637419E+03 E0= -.87637419E+03  d E =-.167472E-19
```

```
  FREE ENERGIE OF THE ION-ELECTRON SYSTEM (eV)
  ---------------------------------------------------
  free  energy   TOTEN  =      -876.37419363 eV

  energy  without entropy=     -876.37419363  energy(sigma->0) =     -876.37419363
 POSITION                                       TOTAL-FORCE (eV/Angst)
 -----------------------------------------------------------------------------------
      7.37761      5.28748     -3.71854        -0.006960      0.067796      0.113433
     11.05755      3.01731     -3.70289         0.001720      0.002077      0.002736
      7.37170      0.73617    -13.46455         0.002081      0.001792      0.003190
      7.37170      0.73617      6.05877        -0.000391      0.003170      0.003186
      3.68585     -1.54497     -3.70289         0.000160      0.002160      0.001505
      7.37170     -3.82610     -3.70289         0.000228      0.000878      0.004234
      3.68585      3.01731     -3.70289         0.000098      0.002431      0.003878
      7.37170      0.73617     -3.70289         0.000227      0.003374      0.002455
     11.05755     -1.54497     -3.70289         0.000191      0.001710      0.001823
      3.68585     -0.73617      1.17794         0.000198      0.001992     -0.003103
      7.37170     -3.01731      1.17794         0.000360      0.000150      0.002506
      3.68585     -5.29845     -8.58372         0.000064     -0.001523      0.001538
      7.37170      1.54497      1.17794        -0.000398      0.000191      0.003222
      3.68585     -0.73617     -8.58372         0.000185     -0.002222      0.002017
      7.37170     -3.01731     -8.58372         0.000163     -0.001742      0.001061
      3.68585      3.82610     -8.58372        -0.000075     -0.002122      0.001056
      7.37170      1.54497     -8.58372        -0.000152     -0.004881     -0.000428
     11.05755     -0.73617     -8.58372         0.000253      0.003106     -0.002363
      7.37170     -5.29845     -6.05877        -0.000426     -0.000612     -0.002622
      7.37170     -0.73617      3.70289         0.000241     -0.002734     -0.005801
      3.68585     -3.01731     -6.05877        -0.000139     -0.002495     -0.002306
     11.05755     -3.01731     -6.05877        -0.000233     -0.003477      0.000028
      3.68585      1.54497     -6.05877        -0.000126     -0.003589     -0.003004
      7.37170     -0.73617     -6.05877        -0.000096     -0.002299     -0.003240
      7.37170     -0.73617    -15.82043        -0.000205     -0.003008     -0.002226
      7.37170      3.82610     -6.05877         0.002140     -0.065012     -0.095722
     11.05755      1.54497     -6.05877         0.000087     -0.004755     -0.005822
     11.05755      0.73617    -10.93960         0.000617     -0.001055     -0.004263
     11.05755      5.29845     -1.17794        -0.000309      0.002747     -0.001123
      7.37170      3.01731    -10.93960        -0.000269      0.001948     -0.002247
     11.05755     -3.82610     -1.17794        -0.000102      0.002249     -0.001827
      3.68585      0.73617     -1.17794        -0.000154      0.002348     -0.002089
      7.37170     -1.54497     -1.17794        -0.000239      0.000443     -0.000086
      7.37170     -1.54497    -10.93960         0.000673      0.001432     -0.002420
      7.37170      3.01731     -1.17794         0.000723     -0.002735     -0.005368
     11.05755      0.73617     -1.17794        -0.000134      0.002268     -0.001809
 -----------------------------------------------------------------------------------
    total drift:                                0.000208      0.000004     -0.000208
```

## Frequencies at the wave vectors that the supercell holds, in THz

(0.000, 0.333, −0.333): 0.75 0.81 1.16 1.26 1.58 1.71 1.75 1.88 2.36 2.47 4.87 4.91

(−0.333, 0.333, 0.000): 0.94 1.30 1.43 1.48 1.86 1.98 2.00 2.02 2.23 2.40 4.73 4.76

(0.333, 0.333, 0.333): 1.00 1.07 1.43 1.47 1.49 1.81 1.86 2.00 2.60 2.76 4.77 4.88
